# A molecule's splitting by DFT for S1: LuGa2W3

Its self-consistent runs, the preliminary ones and those for corrections included. Energies and band edges depend on the cutoff and k-points, and different programs and functionals share no zero. A gap that is reported also takes in k-points off these meshes
| Program | Functional | Cutoff (eV) | Cell | Å³/atom | k-points | Energy (eV) | Band edges on its mesh (eV) | Pressure (GPa) | Largest force (eV/Å) |
| --- | --- | --- | --- | --- | --- | --- | --- | --- | --- |
| Our DFT code | r2scan | 500 | Lu4W12Ga8 | 17.092 | 10 | −214070.13320 |  | 1.721 | 0.1202 |
| Our DFT code | r2scan | 500 | Lu4W12Ga8 | 17.250 | 33 | −214070.21908 |  | −0.003 | 0.0020 |
| Our DFT code | r2scan | 500 | Lu4W12Ga8 | 17.250 | 72 | −214070.20677 |  | −0.009 | 0.0492 |
| Our DFT code | r2scan | 500 | Ga8Lu4W12 | 33.819 | 20 | −214064.66205 |  | −0.105 | 0.4519 |
| Our DFT code | r2scan | 500 | H2 | 975.000 | 1 | −31.89127 | −10.8019 0.0807 | 0.000 | 0.0089 |
| Our DFT code | r2scan | 500 | Ga16Lu8W24H2 | 32.466 | 10 | −428161.18295 |  | −0.109 | 0.3964 |
| Our DFT code | r2scan | 500 | Ga16Lu8W24 | 33.819 | 7 | −428129.31445 |  | −0.101 | 0.4528 |
| Our DFT code | r2scan | 500 | Ga16Lu8W24H2 | 32.466 | 10 | −428161.15619 |  | −0.170 | 0.8323 |
| Our DFT code | r2scan | 500 | Ga16Lu8W24H2 | 32.466 | 10 | −428161.15148 |  | −0.093 | 0.4203 |
| Our DFT code | r2scan | 500 | Ga16Lu8W24H2 | 32.466 | 10 | −428161.15009 |  | −0.104 | 0.4197 |
| Our DFT code | r2scan | 500 | Ga16Lu8W24H2 | 32.466 | 10 | −428161.15300 |  | −0.174 | 0.4367 |
| Our DFT code | r2scan | 500 | Ga16Lu8W24H2 | 32.466 | 10 | −428161.15375 |  | −0.167 | 0.4248 |
| Our DFT code | r2scan | 500 | Ga16Lu8W24H2 | 32.466 | 10 | −428161.15361 |  | −0.264 | 0.4362 |
| Our DFT code | r2scan | 500 | Ga16Lu8W24H2 | 32.466 | 10 | −428161.21548 |  | −0.103 | 0.4533 |
| Our DFT code | r2scan | 500 | Ga16Lu8W24 | 33.819 | 7 | −428129.31450 |  | −0.101 | 0.4528 |
| Our DFT code | r2scan | 500 | Ga16Lu8W24H2 | 32.466 | 10 | −428161.21679 |  | −0.103 | 0.4536 |
| Our DFT code | r2scan | 500 | Ga16Lu8W24H2 | 32.466 | 10 | −428161.21703 |  | −0.102 | 0.4541 |
| Our DFT code | r2scan | 500 | Ga16Lu8W24H2 | 32.466 | 10 | −428161.21609 |  | −0.103 | 0.4549 |
| Our DFT code | r2scan | 500 | Ga16Lu8W24H2 | 32.466 | 10 | −428161.21875 |  | −0.113 | 0.4558 |
| Our DFT code | r2scan | 500 | Ga16Lu8W24H2 | 32.466 | 10 | −428161.22206 |  | −0.121 | 0.4570 |
| Our DFT code | r2scan | 500 | Ga16Lu8W24H2 | 32.466 | 10 | −428161.22015 |  | −0.146 | 0.4590 |
| Our DFT code | r2scan | 500 | Ga16Lu8W24H2 | 32.466 | 10 | −428161.23247 |  | −0.214 | 0.4591 |
| Our DFT code | r2scan | 500 | Ga16Lu8W24H2 | 32.466 | 10 | −428161.27234 |  | −0.213 | 0.4604 |
| Our DFT code | r2scan | 500 | Ga16Lu8W24H2 | 32.466 | 10 | −428161.29730 |  | −0.164 | 0.4613 |
| Our DFT code | r2scan | 500 | Ga16Lu8W24H2 | 32.466 | 10 | −428161.29046 |  | −0.129 | 0.4603 |
| Our DFT code | r2scan | 500 | Ga16Lu8W24H2 | 32.466 | 10 | −428161.45027 |  | −0.153 | 0.6511 |
| Our DFT code | r2scan | 500 | Ga16Lu8W24H2 | 32.466 | 10 | −428161.34715 |  | −0.179 | 0.4567 |
| Our DFT code | r2scan | 500 | Ga16Lu8W24H2 | 32.466 | 10 | −428161.33465 |  | −0.168 | 0.4563 |
| Our DFT code | r2scan | 500 | Ga16Lu8W24H2 | 32.466 | 7 | −428161.19690 |  | −0.120 | 0.4524 |
| Our DFT code | r2scan | 500 | Ga16Lu8W24H2 | 32.466 | 10 | −428161.20946 |  | −0.126 | 0.4541 |
| Our DFT code | r2scan | 500 | Ga16Lu8W24H2 | 32.466 | 10 | −428161.18204 |  | −0.129 | 0.4524 |
| Our DFT code | r2scan | 500 | Ga16Lu8W24H2 | 32.466 | 10 | −428161.36415 |  | −0.139 | 0.4563 |
| Our DFT code | r2scan | 500 | Ga16Lu8W24H2 | 32.466 | 10 | −428161.36417 |  | −0.143 | 0.4563 |
| Our DFT code | r2scan | 500 | Ga16Lu8W24H2 | 32.466 | 10 | −428162.83393 |  | −0.342 | 0.4506 |
| Our DFT code | r2scan | 500 | Ga16Lu8W24H2 | 32.466 | 20 | −428161.37148 |  | −0.146 | 0.4535 |
| Our DFT code | r2scan | 500 | Ga16Lu8W24 | 33.819 | 13 | −428129.32253 |  | −0.104 | 0.4505 |
| Our DFT code | r2scan | 500 | Ga16Lu8W24H2 | 32.466 | 20 | −428162.81924 |  | −0.337 | 0.4437 |
